# Powder patterns and thermal motion: V2Fe5Te2S8, polymorph S938

DFT here is VASP in r²SCAN+rVV10.

The nominal charges in V2Fe5Te2S8 are V +5, Fe +2, Te -2 and S -2.

Conventional cell of polymorph S938 at 300 K, from DFT's static cell and the learned potential's expansion by zero-point and thermal motion together
| Space group | a (Å) | b | c | α (°) | β | γ |
| --- | --- | --- | --- | --- | --- | --- |
| P1 | 3.538 | 6.144 | 28.581 | 92.2 | 90.4 | 90.2 |

Its highest X-ray peaks from 2θ = 3.1° to 70°, simulated for a wavelength of 1.5406 Å and lines 0.12° wide, each given by the reflection that adds the most at its top, and how far the learned potential's own cell would shift that
| h k l | d (Å) | 2θ (°) | Peak's height (highest = 100) | Shift in 2θ (°) |
| --- | --- | --- | --- | --- |
| 0 0 3 | 9.520 | 9.28 | 49 | −0.05 |
| 0 0 4 | 7.140 | 12.39 | 39 | −0.07 |
| 1 0 −1 | 3.514 | 25.32 | 55 | 0.33 |
| 0 0 9 | 3.173 | 28.10 | 70 | −0.17 |
| 0 2 0 | 3.070 | 29.07 | 61 | 0.01 |
| 2 0 0 | 1.769 | 51.62 | 100 | 0.69 |

Mean square displacements in S938 at 300 K, in the learned potential (Å²)
| S | V | Fe | Te |
| --- | --- | --- | --- |
| 0.0085 | 0.0120 | 0.0118 | 0.0362 |

Limits and warnings
Texture, absorption, anomalous scattering and diffuse scattering are left out.
The neutron pattern is the nuclei's alone, with no magnetic lines.
With the force constants interpolated between the supercell's own wave vectors, S938 has imaginary modes down to 1.80i THz, which are left out of any sum that meets them. At q = (1/4, 1/4, 0) in the conventional cell's reciprocal axes, interpolation gives 1.61i THz, and a supercell that holds that wave vector gives 2.12i THz. So the structure may distort when cold, and values that hang on the lowest modes are unsure.
In S938 48% of the rms force at 600 K isn't harmonic, so its values at that temperature and above are rough.
For Te in S938 42% of the rms force isn't harmonic at 300 K, so that element's motion is rough from there.
No separate long-range electric term is added to the phonons, so the splitting of longitudinal from transverse optical modes is missing at Γ and rough near it.
Fluorescence from Fe would raise the background at this wavelength (copper Kα₁).


DFT did not finish relaxing S938, so its peaks' angles, and their shifts in the learned potential's cell, are for a cell that
  isn't at DFT's minimum.